# Inelastic neutron scattering: Au5I4Cl, polymorph S531

The nominal charges in Au5I4Cl are Au +1, I -1 and Cl -1.

Inelastic neutron scattering of polymorph S531: peaks of a powder's coherent one-phonon spectrum at 20 K, from the learned potential's phonons, averaged over Q from 2 to 10 1/Å
A peak is a bin, 0.52 meV wide, that stands over three combined standard errors above the dip between it and any higher one. The search starts after the first bin that lies wholly above 0.1 THz, and at most the ten highest are listed.
| Energy (meV) | THz | S (fm² per meV and atom) | Standard error of S over ten batches of directions |
| --- | --- | --- | --- |
| 3.4 | 0.82 | 0.8299 | ±0.0254 |
| 5.4 | 1.32 | 0.5559 | ±0.0065 |
| 6.5 | 1.57 | 0.3845 | ±0.0084 |
| 11.7 | 2.82 | 0.3944 | ±0.0132 |
| 14.3 | 3.45 | 0.0259 | ±0.0012 |
| 18.4 | 4.45 | 0.0676 | ±0.0022 |
| 23.1 | 5.58 | 0.0899 | ±0.0024 |
| 25.7 | 6.21 | 0.0269 | ±0.0008 |
| 31.4 | 7.59 | 0.1301 | ±0.0037 |
| 39.2 | 9.47 | 0.2004 | ±0.0042 |

Limits and warnings
The bars cover the sampling alone. Incoherent scattering, absorption, scattering by several phonons and the modes' widths are left out, as is which Q and E an instrument can reach.
In S531 41% of the rms force at 300 K isn't harmonic, so its values at that temperature and above are rough.
No separate long-range electric term is added to the phonons, so the splitting of longitudinal from transverse optical modes is missing at Γ and rough near it.

Wall time and hardware
The phonons, the pair distributions and the neutron spectra together, in the learned potential, for S531 (20 atoms in the cell): 13 s on one H100 and 20 CPU cores, both shared with up to five other calculations.
